# A search for the whole electrode reaction for F1-1: AlCrGaAgBr8O

Its self-consistent runs, the preliminary ones and those for corrections included. Energies and band edges depend on the cutoff and k-points, and different programs and functionals share no zero
| Program | Functional | Cutoff (eV) | Cell | Å³/atom | k-points | Energy (eV) | Pressure (GPa) | Largest force (eV/Å) |
| --- | --- | --- | --- | --- | --- | --- | --- | --- |
| VASP | r2scan+rvv10 (spin) | 500 | Al2Br6 | 28.460 | 10 | −101.70177 |  | 0.0433 |
| VASP | r2scan+rvv10 | 600 | Al2Br6 | 26.944 | 7 | −101.73501 | −0.002 | 0.0038 |
| VASP | r2scan+rvv10 | 600 | Al2Br6 | 26.944 | 33 | −101.73824 | 0.012 | 0.0031 |
| VASP | r2scan+rvv10 (spin) | 500 | Al4O6 | 8.514 | 13 | −95.09788 |  | 0.0294 |
| VASP | r2scan+rvv10 | 600 | Al4O6 | 8.441 | 10 | −95.10422 | 0.030 | 0.0027 |
| VASP | r2scan+rvv10 | 600 | Al4O6 | 8.441 | 32 | −95.10554 | 0.064 | 0.0028 |
| VASP | r2scan+rvv10 (spin) | 500 | Cr2Br6 | 28.369 | 5 | −119.93638 |  | 0.0331 |
| VASP | r2scan+rvv10 (spin) | 600 | Cr2Br6 | 26.500 | 4 | −120.01671 | −0.007 | 0.0011 |
| VASP | r2scan+rvv10 | 500 | Cr2Br6 | 26.500 | 5 | −114.64652 |  | 0.4905 |
| VASP | r2scan+rvv10 (spin) | 500 | Cr2Br6 | 26.500 | 5 | −119.98254 |  | 0.0041 |
| VASP | r2scan+rvv10 (spin) | 500 | Cr2Br6 | 26.500 | 5 | −119.95065 |  | 0.0166 |
| VASP | r2scan+rvv10 (spin) | 500 | Cr4Br12 | 26.500 | 4 | −239.95921 |  | 0.0073 |
| VASP | r2scan+rvv10 (spin) | 500 | Cr2Br6 | 26.500 | 8 | −119.98251 |  | 0.0044 |
| VASP | r2scan+rvv10 (spin) | 500 | Cr4Br12 | 26.500 | 4 | −239.89876 |  | 0.0161 |
| VASP | r2scan+rvv10 (spin) | 600 | Cr2Br6 | 26.500 | 19 | −120.01570 | 0.071 | 0.0031 |
| VASP | r2scan+rvv10 (spin) | 500 | Ga2Ag2Br8 | 34.100 | 6 | −173.09906 |  | 0.0090 |
| VASP | r2scan+rvv10 | 600 | Ga2Ag2Br8 | 32.304 | 4 | −173.15267 | −0.009 | 0.0014 |
| VASP | r2scan+rvv10 | 600 | Ga2Ag2Br8 | 32.304 | 12 | −173.19628 | −0.064 | 0.0127 |
| VASP | r2scan+rvv10 (spin) | 500 | Al4Br12 | 35.867 | 6 | −202.96089 |  | 0.0739 |
| VASP | r2scan+rvv10 | 600 | Al4Br12 | 32.164 | 5 | −203.10776 | 0.010 | 0.0068 |
| VASP | r2scan+rvv10 | 600 | Al4Br12 | 32.164 | 18 | −203.11099 | 0.019 | 0.0074 |
| VASP | r2scan+rvv10 (spin) | 500 | Li1Br1 | 20.878 | 10 | −20.60768 |  | 0.0000 |
| VASP | r2scan+rvv10 | 600 | Li1Br1 | 20.242 | 8 | −20.60864 | 0.021 | 0.0000 |
| VASP | r2scan+rvv10 | 600 | Li1Br1 | 20.242 | 29 | −20.61835 | −0.082 | 0.0000 |
| VASP | r2scan+rvv10 (spin) | 500 | Li4Ga2 | 15.294 | 16 | −40.03833 |  | 0.0883 |
| VASP | r2scan+rvv10 | 600 | Li4Ga2 | 15.145 | 24 | −40.16641 | 0.007 | 0.0236 |
| VASP | r2scan+rvv10 | 600 | Li4Ga2 | 15.145 | 92 | −40.10972 | 0.036 | 0.0503 |
| VASP | r2scan+rvv10 (spin) | 500 | Li2O1 | 7.961 | 16 | −19.90133 |  | 0.0000 |
| VASP | r2scan+rvv10 | 600 | Li2O1 | 7.968 | 10 | −19.90801 | 0.002 | 0.0000 |
| VASP | r2scan+rvv10 | 600 | Li2O1 | 7.968 | 35 | −19.90823 | 0.003 | 0.0000 |
| VASP | r2scan+rvv10 (spin) | 500 | Li2Al1Ag1 | 15.445 | 8 | −34.39136 |  | 0.0000 |
| VASP | r2scan+rvv10 (spin) | 600 | Li2Al1Ag1 | 15.303 | 10 | −34.37548 | −0.009 | 0.0000 |
| VASP | r2scan+rvv10 | 600 | Li2Al1Ag1 | 15.303 | 72 | −34.40856 | −0.185 | 0.0000 |
| VASP | r2scan+rvv10 (spin) | 500 | Li9Ga4 | 15.562 | 9 | −84.06230 |  | 0.0524 |
| VASP | r2scan+rvv10 (spin) | 600 | Li9Ga4 | 15.447 | 16 | −84.23779 | 0.024 | 0.0144 |
| VASP | r2scan+rvv10 | 600 | Li9Ga4 | 15.447 | 70 | −84.27010 | −0.091 | 0.0763 |
| VASP | r2scan+rvv10 (spin) | 500 | Li3Ag1Al1 | 16.249 | 13 | −38.54326 |  | 0.0758 |
| VASP | r2scan+rvv10 | 600 | Li3Ag1Al1 | 15.991 | 16 | −38.45118 | −0.040 | 0.0161 |
| VASP | r2scan+rvv10 | 600 | Li3Ag1Al1 | 15.991 | 72 | −38.48590 | −0.137 | 0.0260 |
| VASP | r2scan+rvv10 (spin) | 500 | Li4Br2O1 | 14.850 | 12 | −61.06624 |  | 0.0986 |
| VASP | r2scan+rvv10 | 600 | Li4Br2O1 | 14.753 | 8 | −61.07913 | 0.067 | 0.0223 |
| VASP | r2scan+rvv10 | 600 | Li4Br2O1 | 14.753 | 30 | −61.08514 | 0.014 | 0.0204 |
| VASP | r2scan+rvv10 (spin) | 500 | Cr1 | 11.287 | 29 | −16.23287 |  | 0.0000 |
| VASP | r2scan+rvv10 | 600 | Cr1 | 11.220 | 72 | −16.24287 | 0.276 | 0.0000 |
| VASP | r2scan+rvv10 (spin) | 500 | Cr1 | 11.220 | 145 | −16.23007 |  | 0.0000 |
| VASP | r2scan+rvv10 | 500 | Cr1 | 11.220 | 145 | −16.23006 |  | 0.0000 |
| VASP | r2scan+rvv10 (spin) | 500 | Cr2 | 11.220 | 85 | −32.76103 |  | 0.0000 |
| VASP | r2scan+rvv10 (spin) | 500 | Cr2 | 11.220 | 333 | −32.45918 |  | 0.0000 |
| VASP | r2scan+rvv10 (spin) | 500 | Cr4 | 11.220 | 45 | −64.91827 |  | 0.0000 |
| VASP | r2scan+rvv10 (spin) | 500 | Cr4 | 11.220 | 115 | −64.92088 |  | 0.0002 |
| VASP | r2scan+rvv10 (spin) | 500 | Cr1 | 12.804 | 120 | −16.06865 |  | 0.0000 |
| VASP | r2scan+rvv10 (spin) | 500 | Cr2 | 12.804 | 70 | −32.92302 |  | 0.0000 |
| VASP | r2scan+rvv10 (spin) | 500 | Cr1 | 12.804 | 125 | −16.07335 |  | 0.0000 |
| VASP | r2scan+rvv10 (spin) | 600 | Cr2 | 12.816 | 44 | −32.94924 | −0.130 | 0.0000 |
| VASP | r2scan+rvv10 (spin) | 600 | Cr2 | 12.816 | 168 | −32.94985 | −0.245 | 0.0000 |
| VASP | r2scan+rvv10 (spin) | 500 | Cr1 | 12.816 | 120 | −16.06650 |  | 0.0000 |
| VASP | r2scan+rvv10 (spin) | 500 | Cr2 | 12.816 | 70 | −32.92279 |  | 0.0000 |
| VASP | r2scan+rvv10 (spin) | 500 | Cr1 | 12.816 | 125 | −16.07122 |  | 0.0000 |
| VASP | r2scan+rvv10 (spin) | 500 | Cr2 | 12.816 | 333 | −32.14681 |  | 0.0000 |
| VASP | r2scan+rvv10 (spin) | 500 | Cr1 | 12.816 | 145 | −16.07361 |  | 0.0000 |
| VASP | r2scan+rvv10 (spin) | 500 | Cr1Al1 | 14.255 | 19 | −23.39032 |  | 0.0000 |
| VASP | r2scan+rvv10 (spin) | 600 | Cr1Al1 | 13.816 | 40 | −23.41925 | 0.336 | 0.0000 |
| VASP | r2scan+rvv10 | 500 | Cr1Al1 | 13.816 | 70 | −22.31836 |  | 0.0000 |
| VASP | r2scan+rvv10 (spin) | 500 | Cr1Al1 | 13.816 | 70 | −23.40130 |  | 0.0000 |
| VASP | r2scan+rvv10 (spin) | 500 | Cr2Al2 | 13.816 | 35 | −47.10577 |  | 0.0000 |
| VASP | r2scan+rvv10 (spin) | 500 | Cr2Al2 | 13.816 | 115 | −46.33118 |  | 0.0000 |
| VASP | r2scan+rvv10 (spin) | 500 | Cr1Al1 | 13.816 | 85 | −23.40224 |  | 0.0000 |
| VASP | r2scan+rvv10 (spin) | 500 | Cr2Al2 | 13.816 | 115 | −46.38985 |  | 0.0000 |
| VASP | r2scan+rvv10 (spin) | 500 | Cr4Al4 | 13.816 | 60 | −92.98173 |  | 0.1129 |
| VASP | r2scan+rvv10 (spin) | 600 | Cr2Al2 | 14.407 | 10 | −47.18536 | −0.052 | 0.0000 |
| VASP | r2scan+rvv10 (spin) | 600 | Cr2Al2 | 14.407 | 72 | −47.17393 | 0.092 | 0.0000 |
| VASP | r2scan+rvv10 (spin) | 500 | Al1Cr2 | 13.947 | 18 | −38.95500 |  | 1.9012 |
| VASP | r2scan+rvv10 (spin) | 600 | Al1Cr2 | 12.282 | 27 | −39.53980 | −0.323 | 0.0073 |
| VASP | r2scan+rvv10 (spin) | 600 | Al1Cr2 | 12.283 | 27 | −39.53977 | −0.335 | 0.0077 |
| VASP | r2scan+rvv10 (spin) | 500 | Al1Cr2 | 12.282 | 87 | −39.50347 |  | 0.0640 |
| VASP | r2scan+rvv10 | 500 | Al1Cr2 | 12.282 | 87 | −39.49908 |  | 0.0973 |
| VASP | r2scan+rvv10 (spin) | 500 | Al1Cr2 | 12.282 | 87 | −39.60238 |  | 0.3831 |
| VASP | r2scan+rvv10 (spin) | 500 | Al2Cr4 | 12.282 | 84 | −78.99967 |  | 0.0907 |
| VASP | r2scan+rvv10 (spin) | 500 | Al2Cr4 | 12.282 | 57 | −78.99859 |  | 0.0926 |
| VASP | r2scan+rvv10 (spin) | 500 | Al2Cr4 | 12.282 | 57 | −79.68260 |  | 1.4920 |
| VASP | r2scan+rvv10 (spin) | 500 | Al1Cr2 | 14.016 | 65 | −39.11289 |  | 0.6213 |
| VASP | r2scan+rvv10 (spin) | 500 | Al1Cr2 | 14.016 | 65 | −39.54639 |  | 0.5929 |
| VASP | r2scan+rvv10 (spin) | 500 | Al2Cr4 | 14.016 | 62 | −78.28425 |  | 0.5883 |
| VASP | r2scan+rvv10 (spin) | 600 | Al2Cr4 | 13.193 | 24 | −80.11447 | 0.100 | 0.0173 |
| VASP | r2scan+rvv10 (spin) | 600 | Al2Cr4 | 13.193 | 72 | −80.11842 | 0.346 | 0.0349 |
| VASP | r2scan+rvv10 (spin) | 500 | Al1Cr2 | 13.193 | 65 | −39.18457 |  | 1.8755 |
| VASP | r2scan+rvv10 (spin) | 500 | Al1Cr2 | 13.193 | 65 | −39.58920 |  | 0.6704 |
| VASP | r2scan+rvv10 (spin) | 500 | Al2Cr4 | 13.193 | 62 | −78.64365 |  | 1.2215 |
| VASP | r2scan+rvv10 (spin) | 500 | Al2Cr4 | 13.193 | 44 | −80.06312 |  | 0.0036 |
| VASP | r2scan+rvv10 (spin) | 600 | Al1Cr2 | 12.267 | 27 | −39.53982 | −0.082 | 0.0171 |
| VASP | r2scan+rvv10 (spin) | 600 | Al1Cr2 | 12.267 | 27 | −39.53983 | 0.009 | 0.0206 |
| VASP | r2scan+rvv10 | 600 | Al1Cr2 | 12.282 | 264 | −39.53164 | −0.289 | 0.1051 |
| VASP | r2scan+rvv10 (spin) | 500 | Al1Li2Ag3 | 15.593 | 13 | −72.17881 |  | 0.0810 |
| VASP | r2scan+rvv10 | 600 | Al1Li2Ag3 | 15.216 | 17 | −72.30621 | 0.025 | 0.0183 |
| VASP | r2scan+rvv10 (spin) | 500 | Al1Li2Ag3 | 15.216 | 38 | −72.14513 |  | 0.0578 |
| VASP | r2scan+rvv10 | 500 | Al1Li2Ag3 | 15.216 | 38 | −72.14513 |  | 0.0510 |
| VASP | r2scan+rvv10 | 600 | Al1Li2Ag3 | 15.216 | 62 | −72.22540 | 0.103 | 0.0352 |
| VASP | r2scan+rvv10 (spin) | 500 | Ag1Ga3Li4 | 14.848 | 9 | −70.73863 |  | 0.1840 |
| VASP | r2scan+rvv10 | 600 | Ag1Ga3Li4 | 14.790 | 15 | −70.65952 | 0.127 | 0.0367 |
| VASP | r2scan+rvv10 | 600 | Ag1Ga3Li4 | 14.790 | 50 | −70.73717 | −0.248 | 0.0411 |
| VASP | r2scan+rvv10 | 600 | Ag1Ga3Li4 | 14.725 | 50 | −70.79678 | 0.026 | 0.0062 |
| VASP | r2scan+rvv10 (spin) | 500 | Li40Al8O32 | 9.127 | 5 | −594.12028 |  | 0.1358 |
| VASP | r2scan+rvv10 | 600 | Li40Al8O32 | 9.089 | 4 | −594.29180 | 0.022 | 0.0240 |
| VASP | r2scan+rvv10 | 600 | Li40Al8O32 | 9.089 | 12 | −594.29353 | 0.022 | 0.0238 |
